# The linear electro-optic effect: Ca3Sc2P4O16, polymorph F1

The nominal charges in Ca3Sc2P4O16 are Ca +2, Sc +3, P +5 and O -2.

The state of this polymorph that was run is F1-1.

The modes are from r²SCAN+rVV10, and the response to a field from r²SCAN, in our DFT code.

A field changes the inverse of ε∞ by r times the field, which is the linear electro-optic effect. In a field too fast for the crystal to change its shape, r has two parts. The electrons' is −4d/n⁴ along a principal axis, from the second-harmonic tensor d that was calculated with the piezoelectricity. In pm/V, with the light's pairs xx, yy, zz, yz, xz and xy as rows and the field along x, y and z as columns, it is:

```
-0.383   0.397   0.204
-0.146  -0.521  -0.116
 0.375  -0.103  -0.100
 0.250  -0.115  -0.104
 0.197   0.250   0.380
 0.393  -0.150   0.252
```

The ions' part comes from modes that both carry a dipole p and have a Raman tensor R. A field E moves the mode by p·E/ω², which changes ε∞ by 4πR/V times that. The dipoles and tensors are those calculated for the infrared and Raman spectra. Each mode gives the following to r₁₁, the largest entry of the whole, and to its own largest entry, in pm/V:

| cm⁻¹ | Symmetry | Size of p (e/√amu) | Size of R (Å²/√amu) | To r₁₁ | Its largest |
| --- | --- | --- | --- | --- | --- |
| 52.0 | A | 0.1903 | 0.111 | 0.3917 | 0.3917 |
| 76.4 | A | 0.1015 | 0.116 | 0.0510 | 0.0916 |
| 80.1 | A | 0.0982 | 0.130 | 0.0332 | 0.0788 |
| 86.6 | A | 0.1084 | 0.221 | -0.1013 | 0.1013 |
| 93.3 | A | 0.2665 | 0.189 | -0.0062 | 0.2250 |
| 96.1 | A | 0.1133 | 0.148 | 0.0106 | 0.0498 |
| 102.9 | A | 0.0800 | 0.199 | 0.0075 | 0.0383 |
| 106.5 | A | 0.1127 | 0.148 | -0.0010 | 0.0489 |
| 112.1 | A | 0.1790 | 0.203 | 0.0140 | 0.0937 |
| 114.7 | A | 0.1049 | 0.150 | 0.0160 | 0.0359 |
| 121.0 | A | 0.0862 | 0.155 | -0.0032 | 0.0416 |
| 124.0 | A | 0.1835 | 0.298 | 0.0113 | 0.1177 |
| 128.5 | A | 0.2281 | 0.282 | -0.0861 | 0.1287 |
| 131.7 | A | 0.1250 | 0.136 | 0.0006 | 0.0320 |
| 136.1 | A | 0.1400 | 0.333 | -0.0041 | 0.0830 |
| 140.7 | A | 0.1993 | 0.189 | 0.0123 | 0.0518 |
| 142.4 | A | 0.2430 | 0.205 | 0.0043 | 0.0765 |
| 146.8 | A | 0.1857 | 0.143 | 0.0051 | 0.0536 |
| 157.2 | A | 0.1674 | 0.501 | 0.1082 | 0.1082 |
| 160.1 | A | 0.2134 | 0.201 | 0.0037 | 0.0553 |
| 161.5 | A | 0.2599 | 0.273 | -0.0097 | 0.1141 |
| 165.2 | A | 0.1790 | 0.393 | -0.0524 | 0.0731 |
| 166.8 | A | 0.3008 | 0.302 | 0.0287 | 0.1162 |
| 169.1 | A | 0.1474 | 0.182 | -0.0262 | 0.0262 |
| 175.3 | A | 0.1001 | 0.281 | 0.0064 | 0.0303 |
| 176.4 | A | 0.3010 | 0.373 | 0.0559 | 0.0857 |
| 181.3 | A | 0.1342 | 0.333 | 0.0005 | 0.0523 |
| 185.1 | A | 0.3907 | 0.404 | -0.0810 | 0.1620 |
| 185.3 | A | 0.1688 | 0.291 | -0.0328 | 0.0631 |
| 189.8 | A | 0.3953 | 0.295 | 0.0006 | 0.1272 |
| 195.1 | A | 0.0652 | 0.355 | -0.0094 | 0.0225 |
| 196.9 | A | 0.0570 | 0.446 | -0.0031 | 0.0199 |
| 198.4 | A | 0.2964 | 0.399 | 0.0092 | 0.1254 |
| 202.6 | A | 0.0397 | 0.361 | 0.0008 | 0.0111 |
| 204.8 | A | 0.3567 | 0.358 | -0.0342 | 0.0637 |
| 208.2 | A | 0.4598 | 0.430 | -0.1300 | 0.1300 |
| 212.4 | A | 0.2564 | 0.178 | -0.0003 | 0.0315 |
| 216.3 | A | 0.4242 | 0.294 | -0.1540 | 0.1540 |
| 218.7 | A | 0.3164 | 0.317 | -0.0316 | 0.0505 |
| 218.9 | A | 0.2956 | 0.395 | -0.0488 | 0.0488 |
| 223.3 | A | 0.2783 | 0.328 | 0.0226 | 0.0405 |
| 228.4 | A | 0.4439 | 0.463 | -0.0071 | 0.1017 |
| 231.5 | A | 0.2654 | 0.462 | 0.0659 | 0.0667 |
| 234.3 | A | 0.2204 | 0.279 | 0.0129 | 0.0290 |
| 238.2 | A | 0.4914 | 0.404 | -0.0467 | 0.1040 |
| 241.8 | A | 0.3526 | 0.451 | 0.0006 | 0.1087 |
| 246.1 | A | 0.1075 | 0.370 | 0.0045 | 0.0225 |
| 247.9 | A | 0.3591 | 0.405 | 0.0000 | 0.0892 |
| 254.8 | A | 0.4132 | 0.294 | 0.0040 | 0.0527 |
| 258.0 | A | 0.3309 | 0.348 | 0.0398 | 0.0427 |
| 258.7 | A | 0.6731 | 0.341 | 0.0197 | 0.0946 |
| 262.9 | A | 0.4276 | 0.719 | -0.0158 | 0.1673 |
| 264.7 | A | 0.1931 | 0.627 | -0.0128 | 0.0427 |
| 267.0 | A | 0.2470 | 0.417 | -0.0275 | 0.0360 |
| 268.8 | A | 0.1866 | 0.397 | -0.0034 | 0.0293 |
| 273.8 | A | 0.3270 | 0.465 | -0.0656 | 0.0656 |
| 279.5 | A | 0.6458 | 0.481 | 0.0636 | 0.1560 |
| 283.5 | A | 0.7529 | 0.532 | -0.0432 | 0.1935 |
| 286.4 | A | 0.6000 | 0.552 | 0.0338 | 0.1366 |
| 290.0 | A | 0.5861 | 0.250 | -0.0752 | 0.0752 |
| 292.2 | A | 0.1314 | 0.368 | 0.0030 | 0.0136 |
| 297.3 | A | 0.2454 | 0.743 | 0.0178 | 0.0615 |
| 305.9 | A | 0.8149 | 0.829 | -0.2710 | 0.2847 |
| 310.0 | A | 0.1608 | 0.315 | -0.0021 | 0.0136 |
| 315.0 | A | 0.7395 | 0.795 | -0.1014 | 0.1464 |
| 324.1 | A | 0.6732 | 0.530 | -0.0303 | 0.0995 |
| 326.5 | A | 1.2346 | 0.476 | -0.0812 | 0.1745 |
| 333.1 | A | 0.5527 | 0.368 | -0.0407 | 0.0600 |
| 338.2 | A | 0.3518 | 0.665 | -0.0316 | 0.0718 |
| 340.0 | A | 0.9706 | 0.779 | -0.0516 | 0.1351 |
| 347.6 | A | 0.7605 | 0.759 | -0.1708 | 0.1708 |
| 367.0 | A | 0.4277 | 0.272 | -0.0175 | 0.0368 |
| 381.4 | A | 0.9406 | 0.731 | -0.0165 | 0.1841 |
| 385.0 | A | 0.4764 | 0.345 | -0.0019 | 0.0347 |
| 389.5 | A | 0.2412 | 0.322 | -0.0185 | 0.0185 |
| 396.6 | A | 0.2727 | 0.632 | -0.0111 | 0.0414 |
| 400.7 | A | 0.1523 | 0.526 | -0.0123 | 0.0133 |
| 409.7 | A | 0.4339 | 0.791 | 0.0025 | 0.0872 |
| 414.6 | A | 0.2575 | 0.678 | -0.0015 | 0.0372 |
| 424.7 | A | 0.1884 | 0.654 | -0.0153 | 0.0170 |
| 437.2 | A | 0.1247 | 0.652 | -0.0005 | 0.0233 |
| 440.0 | A | 0.3895 | 0.736 | 0.0023 | 0.0429 |
| 443.6 | A | 0.0429 | 0.763 | -0.0013 | 0.0039 |
| 457.2 | A | 0.4340 | 1.045 | -0.0250 | 0.0658 |
| 459.4 | A | 0.2617 | 0.747 | -0.0053 | 0.0204 |
| 463.6 | A | 0.2750 | 0.750 | -0.0296 | 0.0296 |
| 470.3 | A | 0.3074 | 0.698 | 0.0017 | 0.0265 |
| 470.8 | A | 0.1898 | 0.837 | 0.0046 | 0.0245 |
| 476.8 | A | 0.2273 | 0.651 | 0.0007 | 0.0223 |
| 478.3 | A | 0.2654 | 1.140 | -0.0013 | 0.0568 |
| 489.8 | A | 0.1856 | 0.854 | -0.0029 | 0.0174 |
| 528.1 | A | 0.5771 | 0.371 | -0.0008 | 0.0298 |
| 538.2 | A | 0.2820 | 0.363 | 0.0000 | 0.0106 |
| 545.5 | A | 0.3637 | 0.488 | -0.0009 | 0.0183 |
| 546.2 | A | 0.2360 | 0.517 | 0.0058 | 0.0122 |
| 548.3 | A | 0.3100 | 0.259 | -0.0034 | 0.0055 |
| 550.2 | A | 0.3420 | 0.448 | -0.0024 | 0.0168 |
| 556.7 | A | 0.2694 | 0.304 | 0.0036 | 0.0073 |
| 558.2 | A | 0.2312 | 0.673 | 0.0066 | 0.0127 |
| 565.9 | A | 0.2723 | 0.527 | -0.0002 | 0.0126 |
| 574.4 | A | 0.1663 | 0.496 | 0.0037 | 0.0073 |
| 575.3 | A | 0.5042 | 0.829 | 0.0336 | 0.0526 |
| 582.9 | A | 0.3358 | 0.561 | 0.0051 | 0.0167 |
| 586.1 | A | 0.1065 | 0.814 | -0.0010 | 0.0051 |
| 588.6 | A | 0.2855 | 0.301 | 0.0000 | 0.0081 |
| 603.4 | A | 0.6507 | 0.445 | 0.0051 | 0.0227 |
| 606.4 | A | 0.3344 | 0.712 | -0.0148 | 0.0209 |
| 610.9 | A | 0.3172 | 0.700 | -0.0134 | 0.0185 |
| 615.6 | A | 0.1984 | 0.773 | -0.0146 | 0.0146 |
| 622.8 | A | 0.3666 | 0.533 | -0.0028 | 0.0156 |
| 625.9 | A | 0.3480 | 0.782 | -0.0005 | 0.0239 |
| 627.8 | A | 0.5833 | 0.716 | -0.0063 | 0.0343 |
| 644.8 | A | 0.3057 | 0.325 | 0.0039 | 0.0061 |
| 653.9 | A | 0.1824 | 0.453 | -0.0086 | 0.0086 |
| 660.4 | A | 0.2409 | 0.355 | -0.0025 | 0.0057 |
| 919.8 | A | 0.8251 | 1.170 | -0.0303 | 0.0384 |
| 931.8 | A | 0.8645 | 2.086 | -0.0033 | 0.0696 |
| 959.0 | A | 1.0535 | 1.567 | 0.0325 | 0.0561 |
| 966.4 | A | 0.3677 | 1.813 | -0.0009 | 0.0254 |
| 980.7 | A | 1.3155 | 1.359 | -0.0184 | 0.0630 |
| 984.1 | A | 1.1232 | 2.688 | -0.0801 | 0.1131 |
| 986.1 | A | 0.7627 | 1.521 | -0.0090 | 0.0281 |
| 991.2 | A | 0.5076 | 2.379 | 0.0087 | 0.0511 |
| 991.6 | A | 0.9990 | 2.226 | -0.0447 | 0.0810 |
| 995.7 | A | 0.6043 | 1.059 | -0.0033 | 0.0127 |
| 998.7 | A | 0.7358 | 1.774 | 0.0160 | 0.0477 |
| 1006.3 | A | 1.5677 | 2.117 | 0.0035 | 0.1459 |
| 1007.8 | A | 1.4209 | 0.738 | 0.0023 | 0.0465 |
| 1013.2 | A | 0.6470 | 2.818 | 0.0073 | 0.0389 |
| 1018.5 | A | 0.7163 | 1.732 | 0.0033 | 0.0400 |
| 1021.4 | A | 0.8351 | 1.428 | -0.0022 | 0.0433 |
| 1023.7 | A | 0.9116 | 2.372 | -0.0027 | 0.0716 |
| 1026.1 | A | 1.0118 | 1.907 | -0.0186 | 0.0579 |
| 1034.9 | A | 1.8105 | 1.011 | -0.0019 | 0.0343 |
| 1045.4 | A | 0.8514 | 0.808 | 0.0020 | 0.0180 |
| 1048.8 | A | 1.0205 | 1.803 | -0.0381 | 0.0485 |
| 1057.7 | A | 0.3433 | 2.713 | -0.0011 | 0.0304 |
| 1060.4 | A | 0.2366 | 1.386 | 0.0074 | 0.0077 |
| 1065.6 | A | 0.7189 | 1.845 | 0.0240 | 0.0352 |
| 1079.4 | A | 0.8413 | 1.293 | -0.0155 | 0.0196 |
| 1091.1 | A | 0.9334 | 0.750 | 0.0031 | 0.0278 |
| 1100.2 | A | 0.8151 | 1.296 | 0.0303 | 0.0303 |
| 1122.7 | A | 0.8529 | 1.553 | -0.0063 | 0.0330 |
| 1128.1 | A | 0.4524 | 0.722 | 0.0021 | 0.0071 |
| 1143.2 | A | 0.6162 | 1.804 | -0.0047 | 0.0261 |
| 1154.4 | A | 0.2952 | 1.296 | -0.0065 | 0.0096 |
| 1169.4 | A | 0.3287 | 0.869 | -0.0006 | 0.0089 |

Together with the electrons' part, the tensor at zero strain is:

```
-1.515   0.715   0.738
-0.156  -1.275  -0.438
 0.734  -0.396  -0.152
 0.816  -0.337  -0.657
 0.754   0.702   0.276
 1.069  -0.401   0.664
```

So r₁₁ is -0.383 from the electrons plus -1.132 from the ions, or -1.515 pm/V. The estimate for d gives an error under 0.001, an error of 0.0321 Å² in each atom's Raman slopes 0.037, the tests of the frequencies 0.001 and the error of ε∞ 0.006, which is 0.037 in quadrature. A slow field also strains the crystal, which adds a part that isn't included. The light's frequency is taken as zero.

The error bars are numerical, and rounded up. They leave out the functional's own error, which is usually the larger, and all effects of temperature.
